# More states and competing phases in DFT: LiCrGaCuCl6

DFT here is VASP in r²SCAN+rVV10.

Li2CrCl4, as DFT relaxed it:
C2/c; a 10.084, b 10.075, c 7.358, α 90.0, β 131.5, γ 90.0
Li 4e 0.000 0.107 0.250
Li 4b 0.000 0.500 0.500
Cr 4c 0.750 0.750 0.000
Cl 8f 0.766 0.513 0.027
Cl 8f 0.984 0.749 0.991
Li has 4 or 6 Cl at 2.36–2.61 Å; Cr has 6 Cl at 2.39–2.81 Å.

The relaxation of Li2CrCl4 on the coarser k-mesh, printed by the script:
step   energy/eV  volume/Å³  force/(eV/Å)  pressure/GPa  cycles
   1  -120.57584    285.295        0.0818        -0.464      20
   2  -120.58795    279.623         0.064         0.095      12
   3  -120.60072    280.057         0.017         0.001      12
   4  -120.60111    279.828        0.0062         0.067      15

VASP's OSZICAR for Li2CrCl4, on the final 4×4×4 k-mesh:
       N       E                     dE             d eps       ncg     rms          rms(c)
DAV:   1     0.142616517347E+04    0.14262E+04   -0.46924E+04  7824   0.160E+03
DAV:   2     0.633004104936E+02   -0.13629E+04   -0.12881E+04 11040   0.802E+02
DAV:   3    -0.139601157657E+03   -0.20290E+03   -0.19748E+03 11900   0.296E+02
DAV:   4    -0.152436390048E+03   -0.12835E+02   -0.12469E+02 12400   0.722E+01
DAV:   5    -0.153065422474E+03   -0.62903E+00   -0.60336E+00 12144   0.180E+01
DAV:   6    -0.153129034746E+03   -0.63612E-01   -0.61994E-01 12384   0.396E+00    0.266E+01
DAV:   7    -0.119373639371E+03    0.33755E+02   -0.47413E+01 11144   0.711E+01    0.152E+01
DAV:   8    -0.120384666631E+03   -0.10110E+01   -0.33300E+00 11672   0.163E+01    0.113E+01
DAV:   9    -0.120530103843E+03   -0.14544E+00   -0.91884E-01 11768   0.814E+00    0.623E+00
DAV:  10    -0.120572868088E+03   -0.42764E-01   -0.47286E-01 10704   0.850E+00    0.248E+00
DAV:  11    -0.120606151813E+03   -0.33284E-01   -0.61698E-02 12296   0.255E+00    0.103E+00
DAV:  12    -0.120601237611E+03    0.49142E-02   -0.28133E-02 11352   0.229E+00    0.471E-01
DAV:  13    -0.120601439840E+03   -0.20223E-03   -0.74070E-03 10760   0.693E-01    0.205E-01
DAV:  14    -0.120601375471E+03    0.64368E-04   -0.86505E-04 12000   0.453E-01    0.138E-01
DAV:  15    -0.120601293829E+03    0.81643E-04   -0.26087E-04 10824   0.160E-01    0.590E-02
DAV:  16    -0.120601237820E+03    0.56008E-04   -0.13124E-04 11104   0.698E-02    0.316E-02
DAV:  17    -0.120601190089E+03    0.47732E-04   -0.20360E-05  8800   0.466E-02    0.161E-02
DAV:  18    -0.120601176637E+03    0.13452E-04   -0.46527E-06  5704   0.384E-02    0.983E-03
DAV:  19    -0.120601164892E+03    0.11744E-04   -0.64382E-06  5376   0.381E-02    0.355E-03
DAV:  20    -0.120601164372E+03    0.52001E-06   -0.28688E-06  4984   0.321E-02
   1 F= -.12060116E+03 E0= -.12060116E+03  d E =-.359758E-28  mag=     8.0000

LiGaCl4, as DFT relaxed it:
I-4; a 5.402, b 5.402, c 10.210, α 90.0, β 90.0, γ 90.0
Li 2c 0.000 0.500 0.250
Ga 2b 0.500 0.500 0.000
Cl 8g 0.241 0.771 0.377
Li has 4 Cl at 2.35 Å; Ga has 4 Cl at 2.19 Å.

The relaxation of LiGaCl4 on the coarser k-mesh, printed by the script:
step  energy/eV  volume/Å³  force/(eV/Å)  pressure/GPa  cycles
   1  -47.79479    163.475        0.0245        -0.409      14
   2  -47.80505    160.224          0.03        -0.278      13
   3  -47.82352    152.862        0.0358         0.026      11
   4  -47.82921     147.71        0.0629         0.324      12
   5   -47.8305     148.97        0.0097         0.107      11

VASP's OSZICAR for LiGaCl4, on the final 5×5×5 k-mesh:
       N       E                     dE             d eps       ncg     rms          rms(c)
DAV:   1    -0.478447364925E+02   -0.47845E+02   -0.13997E+00  1912   0.136E+01    0.307E+00
DAV:   2    -0.478270920281E+02    0.17644E-01   -0.12160E-01  2368   0.852E+00    0.205E+00
DAV:   3    -0.478310891853E+02   -0.39972E-02   -0.23238E-02  2864   0.209E+00    0.126E+00
DAV:   4    -0.478309176376E+02    0.17155E-03   -0.31272E-03  2544   0.129E+00    0.470E-01
DAV:   5    -0.478308825454E+02    0.35092E-04   -0.59940E-04  2036   0.224E-01    0.370E-01
DAV:   6    -0.478306105408E+02    0.27200E-03   -0.13019E-04  2312   0.119E-01    0.130E-01
DAV:   7    -0.478307034507E+02   -0.92910E-04   -0.32968E-05  1876   0.367E-02    0.955E-02
DAV:   8    -0.478306434969E+02    0.59954E-04   -0.78963E-06  1936   0.273E-02    0.128E-02
DAV:   9    -0.478306546340E+02   -0.11137E-04   -0.47223E-07  1376   0.152E-02    0.337E-02
DAV:  10    -0.478306323419E+02    0.22292E-04   -0.27014E-07  1432   0.728E-03    0.135E-02
DAV:  11    -0.478306263737E+02    0.59682E-05   -0.12252E-07  1316   0.560E-03    0.452E-03
DAV:  12    -0.478306261378E+02    0.23592E-06   -0.42426E-08  1000   0.296E-03
   1 F= -.47830626E+02 E0= -.47830626E+02  d E =-.355563E-19

GaCu5, as DFT relaxed it:
P-62m; a 4.406, b 4.406, c 4.185, α 90.0, β 90.0, γ 120.0
Ga 1b 0.000 0.000 0.500
Cu 3f 0.665 0.000 0.000
Cu 2d 0.667 0.333 0.500
Ga has 12 neighbours at 2.54–2.56 Å; Cu has 12 neighbours at 2.54–2.56 Å.

The relaxation of GaCu5 on the coarser k-mesh, printed by the script:
step  energy/eV  volume/Å³  force/(eV/Å)  pressure/GPa  cycles
   1  -64.20687     71.645         0.019        -2.972      19
   2  -64.22171     70.193        0.0035         0.219      12
   3  -64.22157     70.278        0.0007         0.296      11
   4  -64.22084     70.471        0.0025        -0.485      12
   5  -64.22148     70.351        0.0007        -0.168      13

VASP's OSZICAR for GaCu5, on the final 8×9×9 k-mesh:
       N       E                     dE             d eps       ncg     rms          rms(c)
DAV:   1    -0.650239190913E+02   -0.65024E+02   -0.49373E+00  7952   0.370E+01    0.108E+01
DAV:   2    -0.644960439595E+02    0.52788E+00   -0.55921E+00  6848   0.529E+01    0.663E+00
DAV:   3    -0.642236420020E+02    0.27240E+00   -0.15088E+00  7680   0.352E+01    0.333E+00
DAV:   4    -0.641934898681E+02    0.30152E-01   -0.21721E-01  7568   0.997E+00    0.248E+00
DAV:   5    -0.641974511957E+02   -0.39613E-02   -0.35014E-02  6368   0.190E+00    0.249E+00
DAV:   6    -0.642061884278E+02   -0.87372E-02   -0.78025E-03  8176   0.265E+00    0.296E+00
DAV:   7    -0.641987919611E+02    0.73965E-02   -0.11064E-01  6608   0.606E+00    0.786E+00
DAV:   8    -0.642394788871E+02   -0.40687E-01   -0.32025E-01  7200   0.660E+00    0.222E+01
DAV:   9    -0.641927263304E+02    0.46753E-01   -0.98822E-01  6960   0.130E+01    0.803E+00
DAV:  10    -0.641953033550E+02   -0.25770E-02   -0.87488E-02  6736   0.433E+00    0.171E+00
DAV:  11    -0.641951477273E+02    0.15563E-03   -0.61279E-03  7584   0.103E+00    0.139E+00
DAV:  12    -0.641950071009E+02    0.14063E-03   -0.30017E-04  7088   0.198E-01    0.121E+00
DAV:  13    -0.641949075896E+02    0.99511E-04   -0.99386E-04  7200   0.375E-01    0.280E-01
DAV:  14    -0.641949084510E+02   -0.86135E-06   -0.62352E-05  7504   0.672E-02    0.178E-01
DAV:  15    -0.641949066127E+02    0.18382E-05   -0.23314E-05  7600   0.540E-02    0.393E-02
DAV:  16    -0.641949085688E+02   -0.19561E-05   -0.13071E-06  3920   0.114E-02    0.131E-02
DAV:  17    -0.641949086593E+02   -0.90518E-07   -0.38213E-07  3392   0.537E-03
   1 F= -.64194909E+02 E0= -.64189615E+02  d E =-.105867E-01

GaCu18, as DFT relaxed it:
R-3; a 11.018, b 11.018, c 6.197, α 90.0, β 90.0, γ 120.0
Ga 3a 0.000 0.000 0.000
Cu 18f 0.702 0.615 0.666
Cu 18f 0.210 0.684 0.002
Cu 18f 0.106 0.841 0.000
Ga has 12 neighbours at 2.54 Å; Cu has 12 neighbours at 2.51–2.54 Å.

The relaxation of GaCu18 on the coarser k-mesh, printed by the script:
step   energy/eV  volume/Å³  force/(eV/Å)  pressure/GPa  cycles
   1  -201.23682    220.944        0.0483        -2.801      21
   2  -201.27461    217.095        0.0028         0.166      13
   3  -201.27454    217.306        0.0006        -0.078      14
   4  -201.28755    217.306        0.0191        -0.102      16
   5  -201.28801    217.176        0.0011        -0.068      16

VASP's OSZICAR for GaCu18, on the final 7×6×6 k-mesh:
       N       E                     dE             d eps       ncg     rms          rms(c)
DAV:   1    -0.202024931526E+03   -0.20202E+03   -0.69455E+00 34920   0.225E+01    0.112E+01
DAV:   2    -0.201512184439E+03    0.51275E+00   -0.67161E+00 31720   0.398E+01    0.724E+00
DAV:   3    -0.201358096640E+03    0.15409E+00   -0.19924E+00 31886   0.298E+01    0.293E+00
DAV:   4    -0.201289475629E+03    0.68621E-01   -0.18116E-01 34752   0.109E+01    0.155E+00
DAV:   5    -0.201298756594E+03   -0.92810E-02   -0.10987E-01 51528   0.189E+00    0.191E+00
DAV:   6    -0.201301650120E+03   -0.28935E-02   -0.22864E-02 47984   0.955E-01    0.263E+00
DAV:   7    -0.201301210422E+03    0.43970E-03   -0.20862E-02 44144   0.964E-01    0.134E+00
DAV:   8    -0.201301601235E+03   -0.39081E-03   -0.35135E-03 50940   0.613E-01    0.148E+00
DAV:   9    -0.201301752830E+03   -0.15160E-03   -0.12403E-03 44984   0.497E-01    0.208E+00
DAV:  10    -0.201301015365E+03    0.73747E-03   -0.79131E-04 36100   0.387E-01    0.500E-01
DAV:  11    -0.201301099718E+03   -0.84353E-04   -0.33309E-04 38336   0.212E-01    0.895E-01
DAV:  12    -0.201301068907E+03    0.30811E-04   -0.12004E-04 47138   0.546E-02    0.797E-01
DAV:  13    -0.201301012212E+03    0.56695E-04   -0.21397E-06 22256   0.141E-02    0.659E-01
DAV:  14    -0.201300786811E+03    0.22540E-03   -0.48299E-05 33980   0.879E-02    0.839E-02
DAV:  15    -0.201300753427E+03    0.33384E-04   -0.29770E-05 33104   0.401E-02    0.922E-02
DAV:  16    -0.201300753623E+03   -0.19643E-06   -0.42189E-06 20520   0.120E-02
   1 F= -.20130075E+03 E0= -.20128801E+03  d E =-.254944E-01

GaCu7, as DFT relaxed it:
Fm-3m; a 7.193, b 7.193, c 7.193, α 90.0, β 90.0, γ 90.0
Ga 4a 0.000 0.000 0.000
Cu 24d 0.000 0.250 0.750
Cu 4b 0.500 0.000 0.000
Ga has 12 neighbours at 2.54 Å; Cu has 12 neighbours at 2.54 Å.

The relaxation of GaCu7 on the coarser k-mesh, printed by the script:
step  energy/eV  volume/Å³  force/(eV/Å)  pressure/GPa  cycles
   1  -85.35617     94.721             0        -2.763      26
   2  -85.37075     93.022             0         -0.02      11

VASP's OSZICAR for GaCu7, on the final 8×8×8 k-mesh:
       N       E                     dE             d eps       ncg     rms          rms(c)
DAV:   1    -0.860082632541E+02   -0.86008E+02   -0.50250E+00  4328   0.343E+01    0.104E+01
DAV:   2    -0.856407165253E+02    0.36755E+00   -0.69827E+00  3832   0.514E+01    0.728E+00
DAV:   3    -0.852499582468E+02    0.39076E+00   -0.13640E+00  3880   0.327E+01    0.197E+00
DAV:   4    -0.852598822057E+02   -0.99240E-02   -0.25222E-01  4768   0.689E+00    0.220E+00
DAV:   5    -0.852659608143E+02   -0.60786E-02   -0.55193E-02  4344   0.195E+00    0.291E+00
DAV:   6    -0.852668202227E+02   -0.85941E-03   -0.11020E-02  4552   0.154E+00    0.224E+00
DAV:   7    -0.852681939301E+02   -0.13737E-02   -0.44906E-03  4492   0.790E-01    0.150E+00
DAV:   8    -0.852672534963E+02    0.94043E-03   -0.34494E-03  4076   0.977E-01    0.161E+00
DAV:   9    -0.852672163708E+02    0.37125E-04   -0.24289E-04  5116   0.992E-02    0.147E+00
DAV:  10    -0.852672059096E+02    0.10461E-04   -0.45919E-05  4112   0.152E-01    0.133E+00
DAV:  11    -0.852668925579E+02    0.31335E-03   -0.74154E-05  4100   0.131E-01    0.693E-01
DAV:  12    -0.852667520404E+02    0.14052E-03   -0.45221E-05  4264   0.796E-02    0.328E-01
DAV:  13    -0.852667328258E+02    0.19215E-04   -0.71276E-06  3704   0.298E-02    0.280E-01
DAV:  14    -0.852666886487E+02    0.44177E-04   -0.20851E-05  4000   0.714E-02    0.117E-01
DAV:  15    -0.852666695294E+02    0.19119E-04   -0.74396E-06  3764   0.186E-02    0.182E-02
DAV:  16    -0.852666700708E+02   -0.54141E-06   -0.87681E-07  2512   0.126E-02
   1 F= -.85266670E+02 E0= -.85260469E+02  d E =-.124029E-01

GaCu4, as DFT relaxed it:
Pnma; a 4.459, b 4.179, c 12.688, α 90.0, β 90.0, γ 90.0
Ga 4c 0.331 0.250 0.399
Cu 4c 0.338 0.250 0.000
Cu 4c 0.330 0.250 0.199
Cu 4c 0.338 0.250 0.601
Cu 4c 0.341 0.250 0.800
Ga has 12 neighbours at 2.53–2.61 Å; Cu has 12 neighbours at 2.52–2.61 Å.

The relaxation of GaCu4 on the coarser k-mesh, printed by the script:
step   energy/eV  volume/Å³  force/(eV/Å)  pressure/GPa  cycles
   1  -214.41787    240.106        0.0733        -2.425      36
   2  -214.45826      236.1        0.0123         0.288      18
   3  -214.45849    236.463        0.0075          0.02      22

VASP's OSZICAR for GaCu4, on the final 8×8×3 k-mesh:
       N       E                     dE             d eps       ncg     rms          rms(c)
DAV:   1    -0.215565957532E+03   -0.21557E+03   -0.98692E+00 16488   0.249E+01    0.137E+01
DAV:   2    -0.214834567935E+03    0.73139E+00   -0.98444E+00 14664   0.384E+01    0.816E+00
DAV:   3    -0.214574196478E+03    0.26037E+00   -0.23954E+00 14632   0.279E+01    0.376E+00
DAV:   4    -0.214522719880E+03    0.51477E-01   -0.35911E-01 18296   0.111E+01    0.289E+00
DAV:   5    -0.214539642991E+03   -0.16923E-01   -0.17176E-01 22520   0.198E+00    0.368E+00
DAV:   6    -0.214544198663E+03   -0.45557E-02   -0.45437E-02 19040   0.154E+00    0.685E+00
DAV:   7    -0.214545188228E+03   -0.98956E-03   -0.72628E-02 19472   0.242E+00    0.317E+00
DAV:   8    -0.214546637940E+03   -0.14497E-02   -0.25617E-02 24764   0.830E-01    0.260E+00
DAV:   9    -0.214547475411E+03   -0.83747E-03   -0.35908E-03 22764   0.494E-01    0.430E+00
DAV:  10    -0.214546872372E+03    0.60304E-03   -0.23940E-03 21792   0.505E-01    0.265E+00
DAV:  11    -0.214545213673E+03    0.16587E-02   -0.10211E-03 18064   0.357E-01    0.673E-01
DAV:  12    -0.214545190793E+03    0.22879E-04   -0.51439E-04 24584   0.110E-01    0.550E-01
DAV:  13    -0.214545003834E+03    0.18696E-03   -0.17948E-04 17088   0.181E-01    0.219E-01
DAV:  14    -0.214545151183E+03   -0.14735E-03   -0.61052E-05 18824   0.794E-02    0.443E-01
DAV:  15    -0.214544967190E+03    0.18399E-03   -0.72023E-05 16656   0.755E-02    0.151E-01
DAV:  16    -0.214544912041E+03    0.55148E-04   -0.49663E-05 17172   0.527E-02    0.621E-02
DAV:  17    -0.214544928912E+03   -0.16871E-04   -0.11521E-05 10976   0.269E-02    0.370E-02
DAV:  18    -0.214544906373E+03    0.22539E-04   -0.46295E-06 10316   0.145E-02    0.592E-02
DAV:  19    -0.214544921843E+03   -0.15470E-04   -0.30025E-06 10152   0.894E-03    0.280E-02
DAV:  20    -0.214544928334E+03   -0.64911E-05   -0.19315E-06  9864   0.686E-03    0.167E-02
DAV:  21    -0.214544933322E+03   -0.49878E-05   -0.12508E-06  9820   0.532E-03
   1 F= -.21454493E+03 E0= -.21452995E+03  d E =-.299731E-01

GaCu19, as DFT relaxed it:
P4/mmm; a 3.647, b 3.647, c 17.214, α 90.0, β 90.0, γ 90.0
Ga 1c 0.500 0.500 0.000
Cu 1a 0.000 0.000 0.000
Cu 2g 0.000 0.000 0.203
Cu 2g 0.000 0.000 0.401
Cu 4i 0.000 0.500 0.103
Cu 4i 0.000 0.500 0.302
Cu 2e 0.000 0.500 0.500
Cu 2h 0.500 0.500 0.203
Cu 2h 0.500 0.500 0.401
Ga has 12 neighbours at 2.54–2.58 Å; Cu has 12 neighbours at 2.49–2.58 Å.

The relaxation of GaCu19 on the coarser k-mesh, printed by the script:
step   energy/eV  volume/Å³  force/(eV/Å)  pressure/GPa  cycles
   1  -211.64782    232.248        0.0649        -2.625      68
   2  -211.72497    230.091        0.0429        -1.388      18
   3  -211.75417    228.754        0.0175          0.16      16
   4  -211.75559    228.935        0.0038         0.038      14

VASP's OSZICAR for GaCu19, on the final 9×9×2 k-mesh:
       N       E                     dE             d eps       ncg     rms          rms(c)
DAV:   1    -0.214883899814E+03   -0.21488E+03   -0.13353E+01 12840   0.495E+01    0.124E+01
DAV:   2    -0.231412552703E+03   -0.16529E+02   -0.45686E+01  9744   0.156E+02    0.396E+01
DAV:   3    -0.212712351006E+03    0.18700E+02   -0.49900E+01 10032   0.741E+01    0.111E+01
DAV:   4    -0.211846295690E+03    0.86606E+00   -0.33775E+00 10920   0.279E+01    0.436E+00
DAV:   5    -0.211752065374E+03    0.94230E-01   -0.20832E+00 10256   0.161E+01    0.361E+00
DAV:   6    -0.211730731642E+03    0.21334E-01   -0.63425E-01 10672   0.774E+00    0.227E+00
DAV:   7    -0.211735758973E+03   -0.50273E-02   -0.20723E-01 12344   0.277E+00    0.242E+00
DAV:   8    -0.211734668178E+03    0.10908E-02   -0.30432E-02 11600   0.106E+00    0.233E+00
DAV:   9    -0.211738139778E+03   -0.34716E-02   -0.56680E-03 11416   0.124E+00    0.234E+00
DAV:  10    -0.211738640814E+03   -0.50104E-03   -0.35137E-03 14320   0.293E-01    0.248E+00
DAV:  11    -0.211738654573E+03   -0.13759E-04   -0.21988E-02 10816   0.418E+00    0.262E+00
DAV:  12    -0.211731794821E+03    0.68598E-02   -0.12142E-02 15432   0.197E+00    0.334E+00
DAV:  13    -0.211740973410E+03   -0.91786E-02   -0.11248E-02 12544   0.169E+00    0.655E+00
DAV:  14    -0.211747627973E+03   -0.66546E-02   -0.12465E-02  9608   0.993E-01    0.804E+00
DAV:  15    -0.211740545361E+03    0.70826E-02   -0.37495E-03  9384   0.946E-01    0.606E+00
DAV:  16    -0.211727164653E+03    0.13381E-01   -0.24303E-02 10512   0.280E+00    0.196E+00
DAV:  17    -0.211728601670E+03   -0.14370E-02   -0.11762E-02 10232   0.758E-01    0.185E+00
DAV:  18    -0.211730000409E+03   -0.13987E-02   -0.16138E-03  9720   0.634E-01    0.257E+00
DAV:  19    -0.211728210295E+03    0.17901E-02   -0.15280E-03  9672   0.838E-01    0.884E-01
DAV:  20    -0.211728170480E+03    0.39816E-04   -0.72097E-04 15192   0.197E-01    0.508E-01
DAV:  21    -0.211728230142E+03   -0.59663E-04   -0.14047E-04  9432   0.177E-01    0.587E-01
DAV:  22    -0.211728068687E+03    0.16146E-03   -0.18391E-04 10952   0.276E-01    0.964E-01
DAV:  23    -0.211727806486E+03    0.26220E-03   -0.20046E-04 10064   0.222E-01    0.918E-01
DAV:  24    -0.211727625653E+03    0.18083E-03   -0.16247E-04 11176   0.120E-01    0.611E-01
DAV:  25    -0.211727584078E+03    0.41575E-04   -0.90482E-05  9328   0.883E-02    0.434E-01
DAV:  26    -0.211727542985E+03    0.41093E-04   -0.21915E-05  7944   0.874E-02    0.407E-01
DAV:  27    -0.211727481921E+03    0.61064E-04   -0.54583E-05 10616   0.797E-02    0.313E-01
DAV:  28    -0.211727443369E+03    0.38552E-04   -0.11903E-04  9264   0.100E-01    0.226E-01
DAV:  29    -0.211727449859E+03   -0.64899E-05   -0.12375E-05  6416   0.396E-02    0.117E-01
DAV:  30    -0.211727456184E+03   -0.63255E-05   -0.17208E-05  6944   0.221E-02    0.544E-02
DAV:  31    -0.211727459905E+03   -0.37208E-05   -0.42079E-06  5024   0.148E-02
   1 F= -.21172746E+03 E0= -.21171207E+03  d E =-.307771E-01

GaCu11, as DFT relaxed it:
Cmmm; a 3.591, b 10.871, c 7.073, α 90.0, β 90.0, γ 90.0
Ga 2d 0.000 0.000 0.500
Cu 4i 0.500 0.167 0.000
Cu 4j 0.000 0.332 0.500
Cu 2a 0.000 0.000 0.000
Cu 8n 0.500 0.332 0.753
Cu 4l 0.500 0.000 0.246
Ga has 12 neighbours at 2.54–2.56 Å; Cu has 12 neighbours at 2.50–2.56 Å.

The relaxation of GaCu11 on the coarser k-mesh, printed by the script:
step   energy/eV  volume/Å³  force/(eV/Å)  pressure/GPa  cycles
   1   -127.3273    140.545        0.0638        -2.636      17
   2  -127.35271     138.21        0.0105        -0.049      14
   3  -127.35425    138.063        0.0042        -0.016      15

VASP's OSZICAR for GaCu11, on the final 10×6×5 k-mesh:
       N       E                     dE             d eps       ncg     rms          rms(c)
DAV:   1    -0.128098641090E+03   -0.12810E+03   -0.59009E+00 18024   0.221E+01    0.103E+01
DAV:   2    -0.127614719693E+03    0.48392E+00   -0.64702E+00 15936   0.295E+01    0.536E+00
DAV:   3    -0.127414012652E+03    0.20071E+00   -0.95624E-01 15888   0.142E+01    0.151E+00
DAV:   4    -0.127423180859E+03   -0.91682E-02   -0.10028E-01 21488   0.561E+00    0.195E+00
DAV:   5    -0.127424823405E+03   -0.16425E-02   -0.23042E-02 26960   0.108E+00    0.199E+00
DAV:   6    -0.127424326938E+03    0.49647E-03   -0.48638E-03 24500   0.881E-01    0.355E+00
DAV:   7    -0.127424304445E+03    0.22494E-04   -0.13204E-02 24752   0.178E+00    0.119E+00
DAV:   8    -0.127424034570E+03    0.26987E-03   -0.22748E-03 21424   0.790E-01    0.770E-01
DAV:   9    -0.127424304152E+03   -0.26958E-03   -0.51805E-04 22552   0.223E-01    0.145E+00
DAV:  10    -0.127423960629E+03    0.34352E-03   -0.35860E-04 20460   0.433E-01    0.682E-01
DAV:  11    -0.127423855029E+03    0.10560E-03   -0.17272E-04 19988   0.123E-01    0.295E-01
DAV:  12    -0.127423862812E+03   -0.77834E-05   -0.10930E-05 13708   0.311E-02    0.326E-01
DAV:  13    -0.127423880789E+03   -0.17977E-04   -0.21532E-06 10808   0.451E-02    0.398E-01
DAV:  14    -0.127423760075E+03    0.12071E-03   -0.94485E-06 12812   0.544E-02    0.173E-01
DAV:  15    -0.127423789470E+03   -0.29394E-04   -0.68258E-06 11972   0.525E-02    0.303E-02
DAV:  16    -0.127423793278E+03   -0.38082E-05   -0.54322E-06 11076   0.246E-02    0.435E-02
DAV:  17    -0.127423782919E+03    0.10358E-04   -0.86235E-07 10204   0.215E-02    0.153E-02
DAV:  18    -0.127423782472E+03    0.44744E-06   -0.68101E-07  8812   0.192E-02
   1 F= -.12742378E+03 E0= -.12741392E+03  d E =-.197182E-01

GaCu8, as DFT relaxed it:
I4/mmm; a 7.600, b 7.600, c 3.611, α 90.0, β 90.0, γ 90.0
Ga 2a 0.000 0.000 0.000
Cu 8h 0.168 0.168 0.500
Cu 8i 0.000 0.335 0.000
Ga has 12 neighbours at 2.55 Å; Cu has 12 neighbours at 2.50–2.55 Å.

The relaxation of GaCu8 on the coarser k-mesh, printed by the script:
step  energy/eV  volume/Å³  force/(eV/Å)  pressure/GPa  cycles
   1  -95.77367    106.101        0.0829        -2.673      32
   2  -95.79076    104.287        0.0024         0.038      12

VASP's OSZICAR for GaCu8, on the final 10×6×6 k-mesh:
       N       E                     dE             d eps       ncg     rms          rms(c)
DAV:   1    -0.966729787982E+02   -0.96673E+02   -0.50517E+00 17418   0.408E+01    0.112E+01
DAV:   2    -0.962202566303E+02    0.45272E+00   -0.61425E+00 14696   0.699E+01    0.846E+00
DAV:   3    -0.957937346405E+02    0.42652E+00   -0.17289E+00 14604   0.422E+01    0.256E+00
DAV:   4    -0.957705984179E+02    0.23136E-01   -0.35313E-01 16064   0.125E+01    0.212E+00
DAV:   5    -0.957875223058E+02   -0.16924E-01   -0.16655E-01 17473   0.414E+00    0.213E+00
DAV:   6    -0.957905724921E+02   -0.30502E-02   -0.20567E-02 22136   0.632E-01    0.248E+00
DAV:   7    -0.957938270860E+02   -0.32546E-02   -0.14379E-02 16464   0.318E+00    0.273E+00
DAV:   8    -0.958009281312E+02   -0.71010E-02   -0.14354E-02 17432   0.182E+00    0.346E+00
DAV:   9    -0.958007997149E+02    0.12842E-03   -0.36842E-03 18022   0.497E-01    0.342E+00
DAV:  10    -0.957983729542E+02    0.24268E-02   -0.26138E-03 16078   0.860E-01    0.365E+00
DAV:  11    -0.958003104593E+02   -0.19375E-02   -0.15209E-03 15024   0.592E-01    0.388E+00
DAV:  12    -0.957981152313E+02    0.21952E-02   -0.53889E-04 14920   0.320E-01    0.339E+00
DAV:  13    -0.957970691134E+02    0.10461E-02   -0.16392E-04 16640   0.164E-01    0.313E+00
DAV:  14    -0.957902360679E+02    0.68330E-02   -0.12656E-02 14712   0.189E+00    0.108E+00
DAV:  15    -0.957899418877E+02    0.29418E-03   -0.35695E-03 22584   0.512E-01    0.105E+00
DAV:  16    -0.957901250254E+02   -0.18314E-03   -0.28969E-04 14656   0.229E-01    0.116E+00
DAV:  17    -0.957894399742E+02    0.68505E-03   -0.62413E-04 14550   0.482E-01    0.679E-01
DAV:  18    -0.957891000833E+02    0.33989E-03   -0.48721E-04 15400   0.343E-01    0.235E-01
DAV:  19    -0.957890757074E+02    0.24376E-04   -0.18872E-04 19392   0.934E-02    0.159E-01
DAV:  20    -0.957890549614E+02    0.20746E-04   -0.14119E-05 14464   0.560E-02    0.746E-02
DAV:  21    -0.957890400444E+02    0.14917E-04   -0.46999E-06  9174   0.296E-02    0.228E-02
DAV:  22    -0.957890333468E+02    0.66975E-05   -0.24917E-06  8717   0.247E-02    0.537E-03
DAV:  23    -0.957890349594E+02   -0.16126E-05   -0.76839E-07  7413   0.661E-03
   1 F= -.95789035E+02 E0= -.95780117E+02  d E =-.178362E-01

GaCu15, as DFT relaxed it:
P4/mmm; a 3.601, b 3.601, c 14.137, α 90.0, β 90.0, γ 90.0
Ga 1c 0.500 0.500 0.000
Cu 1a 0.000 0.000 0.000
Cu 2g 0.000 0.000 0.253
Cu 1b 0.000 0.000 0.500
Cu 4i 0.000 0.500 0.128
Cu 4i 0.000 0.500 0.376
Cu 2h 0.500 0.500 0.253
Cu 1d 0.500 0.500 0.500
Ga has 12 neighbours at 2.55–2.56 Å; Cu has 12 neighbours at 2.50–2.56 Å.

The relaxation of GaCu15 on the coarser k-mesh, printed by the script:
step   energy/eV  volume/Å³  force/(eV/Å)  pressure/GPa  cycles
   1  -169.56126    186.404        0.0685        -2.635      20
   2  -169.58792     183.36        0.0057        -0.165      16
   3  -169.58767    183.156        0.0024         1.473      19
   4   -169.5879    183.341        0.0012        -0.127      18

VASP's OSZICAR for GaCu15, on the final 9×9×3 k-mesh:
       N       E                     dE             d eps       ncg     rms          rms(c)
DAV:   1    -0.170802125733E+03   -0.17080E+03   -0.85103E+00  8056   0.344E+01    0.134E+01
DAV:   2    -0.170197497466E+03    0.60463E+00   -0.89024E+00  7384   0.611E+01    0.938E+00
DAV:   3    -0.169861253116E+03    0.33624E+00   -0.40879E+00  7472   0.486E+01    0.452E+00
DAV:   4    -0.169597874621E+03    0.26338E+00   -0.84563E-01  7672   0.233E+01    0.195E+00
DAV:   5    -0.169619094661E+03   -0.21220E-01   -0.36460E-01  8744   0.720E+00    0.194E+00
DAV:   6    -0.169630463109E+03   -0.11368E-01   -0.11833E-01  9608   0.249E+00    0.200E+00
DAV:   7    -0.169635282688E+03   -0.48196E-02   -0.19431E-02 10464   0.124E+00    0.283E+00
DAV:   8    -0.169632089977E+03    0.31927E-02   -0.18604E-02  9888   0.176E+00    0.154E+00
DAV:   9    -0.169630846916E+03    0.12431E-02   -0.13060E-02  8544   0.179E+00    0.910E-01
DAV:  10    -0.169631523275E+03   -0.67636E-03   -0.44876E-03 11312   0.493E-01    0.121E+00
DAV:  11    -0.169631570753E+03   -0.47479E-04   -0.61562E-04  9296   0.199E-01    0.114E+00
DAV:  12    -0.169631085376E+03    0.48538E-03   -0.18770E-04  8640   0.377E-01    0.538E-01
DAV:  13    -0.169631018403E+03    0.66973E-04   -0.62835E-04  9024   0.516E-01    0.998E-01
DAV:  14    -0.169630986060E+03    0.32343E-04   -0.38764E-04  9672   0.122E-01    0.835E-01
DAV:  15    -0.169630961429E+03    0.24630E-04   -0.80437E-06  5080   0.805E-02    0.756E-01
DAV:  16    -0.169630809989E+03    0.15144E-03   -0.37505E-05  7672   0.107E-01    0.392E-01
DAV:  17    -0.169630713929E+03    0.96060E-04   -0.30390E-05  7400   0.801E-02    0.176E-01
DAV:  18    -0.169630722908E+03   -0.89789E-05   -0.77739E-06  4704   0.231E-02    0.183E-01
DAV:  19    -0.169630716999E+03    0.59090E-05   -0.24711E-06  4624   0.149E-02    0.170E-01
DAV:  20    -0.169630702004E+03    0.14995E-04   -0.20250E-05  6400   0.667E-02    0.131E-01
DAV:  21    -0.169630690890E+03    0.11113E-04   -0.16886E-05  5792   0.438E-02    0.936E-02
DAV:  22    -0.169630688018E+03    0.28726E-05   -0.63696E-06  4080   0.172E-02
   1 F= -.16963069E+03 E0= -.16962271E+03  d E =-.159636E-01
